# Excerpts of the DFT runs: ZrTa2In3F23

Calculated with VASP (r²SCAN+rVV10).

The nominal charges in ZrTa2In3F23 are Zr +4, Ta +5, In +3 and F -1.

VASP, the last line of OSZICAR for every state that had DFT:
polymorph S218, state S218, 58 atoms: 1 F= -.70576198E+03 E0= -.70576198E+03  d E =-.135988E-23
    E0 / atoms = -705.76198 / 58 = -12.16831 eV
polymorph S127, state S127, 29 atoms: 1 F= -.35283040E+03 E0= -.35283040E+03  d E =-.148331E-62
    E0 / atoms = -352.83040 / 29 = -12.16657 eV
polymorph F2, state F2-1, 58 atoms: 1 F= -.70540540E+03 E0= -.70540540E+03  d E =-.122745E-49
    E0 / atoms = -705.40540 / 58 = -12.16216 eV
polymorph F1, state F1-1, 58 atoms: 1 F= -.70540496E+03 E0= -.70540496E+03  d E =-.544017E-33
    E0 / atoms = -705.40496 / 58 = -12.16215 eV
polymorph S6, state S6, 58 atoms: 1 F= -.70529303E+03 E0= -.70529303E+03  d E =-.193680E-38
    E0 / atoms = -705.29303 / 58 = -12.16022 eV
polymorph S17, state S17, 58 atoms: 1 F= -.70527919E+03 E0= -.70527919E+03  d E =-.941911E-48
    E0 / atoms = -705.27919 / 58 = -12.15999 eV
polymorph F3, state F3-1, 58 atoms: 1 F= -.70527748E+03 E0= -.70527748E+03  d E =-.682761E-65
    E0 / atoms = -705.27748 / 58 = -12.15996 eV
polymorph S13, state S13, 58 atoms: 1 F= -.70526496E+03 E0= -.70526496E+03  d E =-.109349E-61
    E0 / atoms = -705.26496 / 58 = -12.15974 eV
polymorph S18, state S18, 58 atoms: 1 F= -.70525395E+03 E0= -.70525395E+03  d E =-.448704E-51
    E0 / atoms = -705.25395 / 58 = -12.15955 eV
polymorph F2, state F2-3, 58 atoms: 1 F= -.70522984E+03 E0= -.70522984E+03  d E =-.169115E-61
    E0 / atoms = -705.22984 / 58 = -12.15914 eV
polymorph S12, state S12, 58 atoms: 1 F= -.70519863E+03 E0= -.70519863E+03  d E =-.232668E-11
    E0 / atoms = -705.19863 / 58 = -12.15860 eV
polymorph S34, state S34, 58 atoms: 1 F= -.70516115E+03 E0= -.70516115E+03  d E =-.144589E-24
    E0 / atoms = -705.16115 / 58 = -12.15795 eV
polymorph S66, state S66, 58 atoms: 1 F= -.70511733E+03 E0= -.70511733E+03  d E =-.282832E-58
    E0 / atoms = -705.11733 / 58 = -12.15720 eV
polymorph S57, state S57, 58 atoms: 1 F= -.70508972E+03 E0= -.70508972E+03  d E =-.511553E-21
    E0 / atoms = -705.08972 / 58 = -12.15672 eV
polymorph S906, state S906, 29 atoms: 1 F= -.35236940E+03 E0= -.35236940E+03  d E =-.116644E-22
    E0 / atoms = -352.36940 / 29 = -12.15067 eV
polymorph F1, state F1-SQS, 58 atoms: 1 F= -.70350907E+03 E0= -.70350907E+03  d E =-.101264E-47
    E0 / atoms = -703.50907 / 58 = -12.12947 eV
The same for the competing phases that are in no reaction up to 1200 K:
F3In (a lone molecule), 4 atoms: 1 F= -.38309786E+02 E0= -.38309786E+02  d E =-.227768E-16
    E0 / atoms = -38.30979 / 4 = -9.57745 eV

VASP's OSZICAR for state F2-1:
       N       E                     dE             d eps       ncg     rms          rms(c)
DAV:   1    -0.705799038096E+03   -0.70580E+03   -0.13640E+01 18056   0.238E+01    0.824E+01
DAV:   2    -0.705400153990E+03    0.39888E+00   -0.13505E+00 19264   0.105E+01    0.530E+01
DAV:   3    -0.705441298480E+03   -0.41144E-01   -0.68770E-01 18928   0.588E+00    0.325E+00
DAV:   4    -0.705402203162E+03    0.39095E-01   -0.20979E-01 17480   0.512E+00    0.105E+00
DAV:   5    -0.705405374632E+03   -0.31715E-02   -0.46695E-02 19256   0.130E+00    0.798E-01
DAV:   6    -0.705406184290E+03   -0.80966E-03   -0.11030E-02 19328   0.790E-01    0.961E-01
DAV:   7    -0.705405454326E+03    0.72996E-03   -0.25457E-03 19216   0.485E-01    0.171E-01
DAV:   8    -0.705405421130E+03    0.33196E-04   -0.73366E-04 16608   0.189E-01    0.942E-02
DAV:   9    -0.705405402741E+03    0.18389E-04   -0.76241E-05  8592   0.982E-02    0.239E-02
DAV:  10    -0.705405399271E+03    0.34703E-05   -0.30042E-05  8560   0.809E-02
   1 F= -.70540540E+03 E0= -.70540540E+03  d E =-.122745E-49

VASP's OUTCAR for state F2-1, positions and forces, with the atoms in the order F F F F F F F F F F F F F F F F F F F F F F F F F F F F F F F F F F F F F F F F F F F F F F Zr Zr In In In In In In Ta Ta Ta Ta:
 POSITION                                       TOTAL-FORCE (eV/Angst)
 -----------------------------------------------------------------------------------
      5.83361      7.79975      0.95859        -0.004576     -0.004121      0.007926
      1.87567      5.42449      0.34742        -0.000892      0.008326      0.007654
      5.06871      6.37757     13.52460        -0.001138      0.001726      0.005856
      3.83787      3.55329     13.84827        -0.007703     -0.001477      0.001605
      7.75876      5.97779     14.61166        -0.001685     -0.002049      0.004043
      4.67330      5.52345      1.12958         0.016601      0.006113      0.011600
      1.50300      4.58904      2.76842         0.008712      0.021383     -0.012443
      2.66357      7.03732      2.25150        -0.049843     -0.018047     -0.008458
      2.08586      9.10956      4.44268        -0.012573      0.012473      0.020420
      6.56659      8.15991      6.98244         0.001598     -0.001461     -0.007866
      5.64921      2.14742     11.83568         0.000508      0.001658      0.004596
      7.07214      7.95744      9.53639        -0.000252      0.002010      0.000868
      4.96662      6.82313     10.61153         0.001092     -0.005301      0.001716
      1.90934      5.37459      9.86617        -0.001304     -0.001033     -0.000570
      1.83923      4.01779      5.45766        -0.032038     -0.019149     -0.001409
      5.41022      6.84656      3.51204         0.001970     -0.006137     -0.008888
      2.43958      5.77449      7.36965         0.001129     -0.002141      0.008255
      4.43542      4.37818     11.34114        -0.000213     -0.002064     -0.003482
      2.78768      7.05861     11.90563        -0.003005      0.003402      0.004678
      6.92158      4.37808     12.20262        -0.000838      0.001606     -0.000402
      2.77471      6.47856      4.88574        -0.003059      0.007131     -0.009110
      4.94673      5.89428      6.58106         0.006111      0.002485      0.000748
      4.30526      7.77924      8.51992         0.000701      0.004052     -0.000900
      4.51048      1.08477      0.48253         0.001432      0.000864      0.001197
      4.44490      9.71338      2.56521        -0.003893     -0.002295     -0.002159
      7.18550     11.42969     14.28029         0.005809     -0.017399      0.001825
      6.56982      8.53626     14.17070        -0.004320      0.002093     -0.001091
      4.53071     10.51093     14.05986         0.003840      0.002807      0.002167
      2.77760      9.67909      0.73595        -0.000020      0.002771     -0.004424
      3.21070      2.09854      3.66928         0.007036     -0.000492      0.007615
      4.00349      3.21447      1.65539         0.000306      0.007092      0.002263
      4.39391      4.43276      4.36148        -0.002847      0.000499     -0.008600
      3.92304      3.39807      6.87477         0.009401     -0.012003      0.003154
      5.21944     10.48301      7.34015         0.005816     -0.005122     -0.005841
      4.96051      4.75373      8.93364         0.000671     -0.003122     -0.000482
      2.56823      2.58426     10.39738        -0.001374     -0.000855     -0.001988
      3.45383      9.98546      9.34710        -0.003387     -0.004351      0.000122
      1.23393      1.52351      2.33597        -0.005387      0.002179      0.002354
      2.31244      2.47344      0.24894        -0.000522      0.002052      0.000261
      4.71249      8.97462      5.27718         0.044965      0.021447      0.002967
      2.61333      9.57543     11.78315        -0.002358      0.002469     -0.000296
      4.94207      2.19827      9.46152        -0.000089     -0.003250      0.000346
      5.13199      9.26065     11.43455         0.001569     -0.000132     -0.001736
      5.49246      1.63783      5.05639        -0.004662     -0.001030      0.004674
      2.57092     10.58123      6.82565        -0.010050     -0.004907     -0.004975
      1.63416      3.27269      8.28905        -0.000670      0.002821     -0.000982
      6.10265      3.63213     10.37670         0.002383      0.000733      0.001202
      3.61143      8.28798     10.46440         0.001501     -0.002920     -0.002548
      6.05773      6.83974     15.31576         0.004323     -0.001321      0.000644
      5.97583      6.51854      8.46933        -0.003038     -0.005634     -0.003736
      3.41882      5.31392     12.85318         0.004175      0.002302      0.013864
      3.65891     12.02451     15.21297        -0.002547     -0.001021     -0.001754
      3.21210      1.98762      8.35005        -0.001292      0.005800     -0.001381
      6.24929     10.18179     12.93969         0.004893      0.003100      0.014982
      1.02534      6.21243      2.01521         0.032761      0.018746      0.004720
      3.37626      4.98219      5.79687         0.019386      0.021127     -0.017448
      3.05632      1.48627      1.91793         0.002183     -0.008119     -0.000035
      6.29626      9.74907      5.83408        -0.025298     -0.034314     -0.031319
 -----------------------------------------------------------------------------------
    total drift:                                0.001230     -0.010822      0.006509
